# Optical properties: Ta5Sb4As5Se8N18, polymorph S41

The nominal charges in Ta5Sb4As5Se8N18 are Ta +5, Sb +5, As +5, Se -2 and N -3.

Optical properties of Ta5Sb4As5Se8N18 in polymorph S41
Structure: S41 (P1), 40 atoms
Method: independent electrons in r²SCAN+rVV10, shifted by 0.40 eV to HSE06's gap
Left out: excitons, local fields (not in the ±; a field response has them), transitions that need a phonon, spin–orbit coupling in the spectrum, bands over 22 eV up
Not converged: absorption just above the edge, and so its onset and a film's efficiency
Not in the ±: HSE06's gap may not have fully settled, as a run with more cycles gives a slightly different one


VASP, diagonal of the static dielectric tensor before the shift (principal values and birefringence use the whole tensor)
     E(ev)        X           Y           Z
    0.000000    9.170478    8.129453    8.089621
mean from a separate sum over the same dipoles, which the values below use: 8.44

VASP, HSE06's levels at the band edges (eV)
 k-point     4 :       0.0000    0.5000    0.0000
  band No.  band energies     occupation
    168       2.0587      2.00000
    169       2.4852      2.00000
    170       3.1226      0.00000
    171       3.1351      0.00000
 k-point     7 :       0.5000    0.5000    0.0000
  band No.  band energies     occupation
    168       1.1807      2.00000
    169       1.2534      2.00000
    170       2.9819      0.00000
    171       3.3775      0.00000

Direct transitions in r²SCAN+rVV10, with oscillator strengths f along x, y, z
lowest: 0.212 eV at (0, 0.5, 0), (Se p 63%, Sb p 18% and As p 14%) → (Ta d 79%), f = 0.0020, 0.0003, 0.0008
lowest with f ≥ 0.05: 0.717 eV at Γ, (As p 31%, Se p 28% and Sb p 16%) → (Ta d 60%, Se p 17% and As p 15%), f = 0.1697, 0.0001, 0.0000

First and highest prominent peaks of the mean ε₂ below 11 eV
3.48 eV: 7.02, Se p → Ta d 17% and As p → Ta d 10%
4.98 eV: 7.69, Se p → Ta d 13% and Se p → N p 9%

Colour of daylight after 10 µm (CIELAB)
after the shift: L* 0, a* 0, b* 0
with no shift: L* 0, a* 0, b* 0

Values (± is the change between k-meshes, and at least the last digit)
Gap in r²SCAN+rVV10 (eV): 0.10
Gap in HSE06 (eV): 0.50 ± 0.01
Least direct gap after the shift (eV): 0.61 ± 0.01
Gap in HSE06 with r²SCAN's spin–orbit change (eV): 0.50 ± 0.01
Mean electronic permittivity after the shift: 7.65 ± 0.10
Most that the missing bands could add to it, by the sum rule: 0.38
Mean permittivity with no shift: 8.44
Mean index at 2500 nm: 2.792 ± 0.021
Birefringence at 2500 nm without local fields: 0.211 ± 0.028
Energy at which absorption first reaches 1 per µm (eV): 1.46 ± 0.33
Absorption 0.5 eV above the least direct gap (1/µm): 0.5 ± 0.5
Exciton's radius in the hydrogen model (Å): 7.8 (under the model's least radius, 8; binding: no value)
Ideal solar efficiency of a 500 nm film (%): 7.9 ± 0.3
Solar limit of a perfect absorber with the same gap (%): 14.7 ± 0.5



Wall time and hardware
Rough PBE steps, only to start the orbitals (for the spectrum), in VASP at 600 eV, 40 atoms of S41 (P1), 16 k-points, 206 bands: 735 s on 16 CPU cores (AMD EPYC)
r²SCAN+rVV10, self-consistent (for the spectrum), in VASP at 600 eV, 40 atoms of S41 (P1), 16 k-points, 206 bands: 1446 s on 16 CPU cores (AMD EPYC)
r²SCAN+rVV10, dielectric function at the held density (for the spectrum), in VASP at 600 eV, 40 atoms of S41 (P1), 3 k-points, 432 bands: 244 s on 16 CPU cores (AMD EPYC)
r²SCAN+rVV10, dielectric function at the held density (for the spectrum), in VASP at 600 eV, 40 atoms of S41 (P1), 16 k-points, 432 bands: 1241 s on 16 CPU cores (AMD EPYC)
r²SCAN+rVV10, dipoles at single k-points at the held density (for the spectrum), in VASP at 600 eV, 40 atoms of S41 (P1), 4 k-points, 224 bands: 406 s on 16 CPU cores (AMD EPYC)
Rough PBE steps, only to start the orbitals (for HSE06's gap), in VASP at 500 eV, 40 atoms of S41 (P1), 6 k-points, 205 bands: 288 s on 16 CPU cores (AMD EPYC)
r²SCAN, self-consistent (for HSE06's gap), in VASP at 500 eV, 40 atoms of S41 (P1), 6 k-points, 205 bands: 421 s on 16 CPU cores (AMD EPYC)
r²SCAN, continued with the band edges' points (for HSE06's gap), in VASP at 500 eV, 40 atoms of S41 (P1), 7 k-points, 205 bands: 249 s on 16 CPU cores (AMD EPYC)
HSE06, self-consistent from converged r²SCAN orbitals (for HSE06's gap), in VASP at 500 eV, 40 atoms of S41 (P1), 7 k-points, 208 bands: 9676 s on 16 CPU cores (AMD EPYC)
Rough PBE steps, only to start the orbitals (for the error bar of HSE06's gap), in VASP at 500 eV, 40 atoms of S41 (P1), 3 k-points, 205 bands: 134 s on 16 CPU cores (AMD EPYC)
r²SCAN, self-consistent (for the error bar of HSE06's gap), in VASP at 500 eV, 40 atoms of S41 (P1), 3 k-points, 205 bands: 168 s on 16 CPU cores (AMD EPYC)
r²SCAN, continued with the band edges' points (for the error bar of HSE06's gap), in VASP at 500 eV, 40 atoms of S41 (P1), 5 k-points, 208 bands: 241 s on 16 CPU cores (AMD EPYC)
HSE06, self-consistent from converged r²SCAN orbitals (for the error bar of HSE06's gap), in VASP at 500 eV, 40 atoms of S41 (P1), 5 k-points, 208 bands: 2922 s on 16 CPU cores (AMD EPYC)
Rough PBE steps, only to start the orbitals (for the spin–orbit change; the 3 starts that it took to settle the electrons), in VASP at 500 eV, 40 atoms of S41 (P1), 2 k-points, 208 bands: 208 s on 16 CPU cores (AMD EPYC)
r²SCAN, self-consistent (for the spin–orbit change; the 4 passes that it took to settle the electrons), in VASP at 500 eV, 40 atoms of S41 (P1), 2 k-points, 208 bands: 772 s on 16 CPU cores (AMD EPYC)
r²SCAN, continued with the band edges' points (for the spin–orbit change), in VASP at 500 eV, 40 atoms of S41 (P1), 4 k-points, 205 bands: 142 s on 16 CPU cores (AMD EPYC)
Rough PBE steps, only to start the orbitals of spinors (for the spin–orbit change; the 2 starts that it took to settle the electrons), in VASP at 500 eV, 40 atoms of S41 (P1), 3 k-points, 412 bands: 900 s on 16 CPU cores (AMD EPYC)
r²SCAN with spin–orbit coupling, self-consistent (for the spin–orbit change; the 2 passes that it took to settle the electrons), in VASP at 500 eV, 40 atoms of S41 (P1), 3 k-points, 412 bands: 2071 s on 16 CPU cores (AMD EPYC)
r²SCAN with spin–orbit coupling, continued with the band edges' points (for the spin–orbit change), in VASP at 500 eV, 40 atoms of S41 (P1), 5 k-points, 412 bands: 670 s on 16 CPU cores (AMD EPYC)

Further known sources of error: the limited number of empty bands.
